# More states and competing phases in DFT: Mn2Zn3Cu2Ni2Cl18

DFT here is VASP in r²SCAN+rVV10.

S2701, as DFT relaxed it:
Cm; a 6.226, b 3.475, c 51.962, α 90.0, β 91.5, γ 90.0
Mn 2a 0.281 0.000 0.529
Mn 2a 0.317 0.000 0.755
Zn 2a 0.475 0.500 0.642
Zn 2a 0.330 0.000 0.306
Zn 2a 0.362 0.000 0.977
Cu 2a 0.193 0.500 0.195
Cu 2a 0.142 0.500 0.416
Ni 2a 0.014 0.000 0.867
Ni 2a 0.386 0.000 0.086
Cl 2a 0.186 0.500 0.892
Cl 2a 0.067 0.000 0.169
Cl 2a 0.341 0.000 0.842
Cl 2a 0.304 0.000 0.616
Cl 2a 0.480 0.500 0.727
Cl 2a 0.489 0.500 0.280
Cl 2a 0.022 0.000 0.950
Cl 2a 0.145 0.500 0.668
Cl 2a 0.017 0.000 0.390
Cl 2a 0.269 0.000 0.442
Cl 2a 0.048 0.000 0.062
Cl 2a 0.204 0.500 0.003
Cl 2a 0.171 0.500 0.332
Cl 2a 0.118 0.500 0.557
Cl 2a 0.318 0.000 0.221
Cl 2a 0.225 0.500 0.111
Cl 2a 0.443 0.500 0.501
Cl 2a 0.154 0.500 0.783
Mn has 6 Cl at 2.49–2.52 Å; Zn has 6 Cl at 2.43–2.50 Å; Cu has 6 Cl at 2.32–2.73 Å; Ni has 6 Cl at 2.40–2.44 Å.

The relaxation of S2701 on the coarser k-mesh, printed by the script:
step   energy/eV  volume/Å³  force/(eV/Å)  pressure/GPa  cycles
   1  -240.19759    562.953        0.0924         0.106       5
   2  -240.18133    574.225        0.0984        -0.274      16
   3  -240.20064    561.953        0.0222          0.16      24

VASP's OSZICAR for S2701, on the final 8×7×1 k-mesh:
       N       E                     dE             d eps       ncg     rms          rms(c)
DAV:   1    -0.240272351911E+03   -0.24027E+03   -0.23208E-04 33840   0.119E-01    0.150E-02
DAV:   2    -0.240272352203E+03   -0.29203E-06   -0.10481E-05 19410   0.377E-02    0.126E-02
DAV:   3    -0.240272351973E+03    0.23070E-06   -0.76395E-06 19770   0.900E-02    0.626E-03
DAV:   4    -0.240272352491E+03   -0.51783E-06   -0.14985E-06 15675   0.257E-02    0.560E-03
DAV:   5    -0.240272354034E+03   -0.15436E-05   -0.21952E-06 14805   0.236E-02
   1 F= -.24027235E+03 E0= -.24027235E+03  d E =-.282357E-11  mag=    16.0000

S1100, as DFT relaxed it:
P1; a 10.447, b 10.701, c 12.624, α 66.4, β 74.1, γ 60.9
Mn 0.641 0.222 0.250
Mn 0.696 0.778 0.749
Mn 0.308 0.889 0.250
Mn 0.975 0.556 0.249
Zn 0.696 0.114 0.746
Zn 0.361 0.113 0.746
Zn 0.974 0.889 0.250
Zn 0.029 0.446 0.750
Zn 0.641 0.556 0.249
Zn 0.307 0.223 0.248
Cu 0.024 0.127 0.742
Cu 0.035 0.779 0.749
Cu 0.366 0.434 0.756
Cu 0.356 0.777 0.750
Ni 0.974 0.223 0.249
Ni 0.641 0.889 0.250
Ni 0.307 0.556 0.249
Ni 0.692 0.447 0.750
Cl 0.914 0.420 0.626
Cl 0.071 0.279 0.366
Cl 0.218 0.494 0.130
Cl 0.800 0.181 0.859
Cl 0.945 0.723 0.634
Cl 0.078 0.618 0.369
Cl 0.210 0.820 0.131
Cl 0.789 0.504 0.869
Cl 0.925 0.079 0.628
Cl 0.062 0.960 0.368
Cl 0.205 0.166 0.131
Cl 0.812 0.835 0.864
Cl 0.588 0.390 0.637
Cl 0.743 0.286 0.368
Cl 0.878 0.486 0.130
Cl 0.474 0.139 0.871
Cl 0.581 0.713 0.637
Cl 0.729 0.626 0.367
Cl 0.871 0.835 0.131
Cl 0.466 0.478 0.870
Cl 0.600 0.051 0.626
Cl 0.738 0.943 0.369
Cl 0.884 0.160 0.131
Cl 0.446 0.835 0.864
Cl 0.273 0.388 0.635
Cl 0.396 0.293 0.367
Cl 0.537 0.501 0.131
Cl 0.119 0.170 0.863
Cl 0.254 0.739 0.632
Cl 0.404 0.611 0.368
Cl 0.552 0.825 0.130
Cl 0.144 0.480 0.870
Cl 0.246 0.078 0.628
Cl 0.410 0.952 0.368
Cl 0.545 0.151 0.132
Cl 0.135 0.820 0.866
Mn has 6 Cl at 2.49–2.55 Å; Zn has 6 Cl at 2.38–2.55 Å; Cu has 5 or 6 Cl at 2.29–2.73 Å (uncounted ones from 2.77); Ni has 6 Cl at 2.37–2.44 Å.

The relaxation of S1100 on the coarser k-mesh, printed by the script:
step   energy/eV  volume/Å³  force/(eV/Å)  pressure/GPa  cycles
   1  -480.61193    1133.59        0.0465        -0.037      28
   2  -480.58662   1151.215        0.0456        -0.308      17
   3  -480.61926    1125.58        0.0252        -0.007      17
   4   -480.5234   1099.222        0.1284         0.803      20
   5  -480.61391   1120.496         0.023         0.386      17
   6  -480.61795   1123.827        0.0127         0.254      17
   7  -480.61866   1124.544        0.0082         0.196      17

VASP's OSZICAR for S1100, on the final 3×3×2 k-mesh:
       N       E                     dE             d eps       ncg     rms          rms(c)
DAV:   1     0.106766584749E+05    0.10677E+05   -0.20414E+05 18090   0.298E+03
DAV:   2     0.265914906441E+04   -0.80175E+04   -0.73476E+04 19950   0.115E+03
DAV:   3     0.156990805948E+03   -0.25022E+04   -0.23217E+04 24855   0.659E+02
DAV:   4    -0.463910727075E+03   -0.62090E+03   -0.57191E+03 24855   0.386E+02
DAV:   5    -0.596067236356E+03   -0.13216E+03   -0.12754E+03 25170   0.232E+02
DAV:   6    -0.630072554455E+03   -0.34005E+02   -0.33263E+02 25200   0.115E+02    0.710E+01
DAV:   7    -0.503377611315E+03    0.12669E+03   -0.58024E+02 23805   0.269E+02    0.754E+01
DAV:   8    -0.473776501843E+03    0.29601E+02   -0.94583E+01 23625   0.194E+02    0.277E+01
DAV:   9    -0.478817054130E+03   -0.50406E+01   -0.28120E+01 25065   0.487E+01    0.236E+01
DAV:  10    -0.479968702533E+03   -0.11516E+01   -0.82814E+00 25080   0.176E+01    0.171E+01
DAV:  11    -0.480118966160E+03   -0.15026E+00   -0.47853E+00 23490   0.231E+01    0.105E+01
DAV:  12    -0.480486400435E+03   -0.36743E+00   -0.44954E+00 24480   0.127E+01    0.428E+00
DAV:  13    -0.480603789399E+03   -0.11739E+00   -0.93915E-01 24525   0.785E+00    0.308E+00
DAV:  14    -0.480621428170E+03   -0.17639E-01   -0.17535E-01 24795   0.389E+00    0.208E+00
DAV:  15    -0.480627408588E+03   -0.59804E-02   -0.12165E-01 25035   0.278E+00    0.996E-01
DAV:  16    -0.480629894243E+03   -0.24857E-02   -0.34796E-02 24585   0.182E+00    0.507E-01
DAV:  17    -0.480630445922E+03   -0.55168E-03   -0.20055E-02 24600   0.129E+00    0.371E-01
DAV:  18    -0.480630443874E+03    0.20481E-05   -0.55773E-03 25200   0.612E-01    0.245E-01
DAV:  19    -0.480629945937E+03    0.49794E-03   -0.18267E-03 24225   0.428E-01    0.220E-01
DAV:  20    -0.480629699733E+03    0.24620E-03   -0.10620E-03 23505   0.328E-01    0.104E-01
DAV:  21    -0.480629289569E+03    0.41016E-03   -0.24695E-04 15885   0.358E-01    0.472E-02
DAV:  22    -0.480629292200E+03   -0.26311E-05   -0.70424E-04 22170   0.209E-01    0.477E-02
DAV:  23    -0.480629271101E+03    0.21100E-04   -0.12431E-04 15960   0.125E-01    0.291E-02
DAV:  24    -0.480629233890E+03    0.37210E-04   -0.23733E-05 10920   0.216E-01    0.176E-02
DAV:  25    -0.480629219390E+03    0.14500E-04   -0.75135E-05 12600   0.286E-01
   1 F= -.48062922E+03 E0= -.48062922E+03  d E =-.721614E-19  mag=    31.9973

S2910, as DFT relaxed it:
P1; a 6.194, b 11.557, c 16.526, α 95.9, β 97.9, γ 94.7
Mn 0.314 0.745 0.923
Mn 0.518 0.245 0.860
Mn 0.981 0.255 0.752
Mn 0.751 0.752 0.798
Zn 0.031 0.062 0.952
Zn 0.805 0.558 0.010
Zn 0.407 0.076 0.614
Zn 0.163 0.573 0.669
Zn 0.633 0.932 0.381
Zn 0.871 0.436 0.328
Cu 0.255 0.254 0.201
Cu 0.028 0.756 0.251
Cu 0.643 0.236 0.084
Cu 0.424 0.742 0.137
Ni 0.663 0.751 0.580
Ni 0.895 0.255 0.523
Ni 0.147 0.759 0.472
Ni 0.379 0.262 0.415
Cl 0.393 0.102 0.953
Cl 0.542 0.849 0.044
Cl 0.771 0.351 0.989
Cl 0.165 0.600 0.009
Cl 0.601 0.604 0.895
Cl 0.982 0.857 0.929
Cl 0.211 0.355 0.870
Cl 0.817 0.106 0.838
Cl 0.275 0.111 0.734
Cl 0.437 0.853 0.817
Cl 0.050 0.611 0.792
Cl 0.664 0.357 0.760
Cl 0.771 0.124 0.617
Cl 0.529 0.616 0.671
Cl 0.120 0.368 0.642
Cl 0.879 0.857 0.693
Cl 0.961 0.631 0.556
Cl 0.362 0.871 0.592
Cl 0.603 0.363 0.529
Cl 0.198 0.137 0.505
Cl 0.080 0.382 0.440
Cl 0.845 0.876 0.492
Cl 0.437 0.648 0.468
Cl 0.680 0.139 0.404
Cl 0.158 0.155 0.303
Cl 0.915 0.645 0.352
Cl 0.272 0.891 0.384
Cl 0.509 0.398 0.328
Cl 0.519 0.132 0.179
Cl 0.969 0.377 0.206
Cl 0.751 0.882 0.262
Cl 0.302 0.642 0.235
Cl 0.156 0.862 0.158
Cl 0.372 0.352 0.102
Cl 0.709 0.617 0.133
Cl 0.923 0.114 0.074
Mn has 6 Cl at 2.38–2.77 Å; Zn has 4 Cl at 2.24–2.40 Å; Cu has 4 Cl at 2.24–2.37 Å; Ni has 6 Cl at 2.29–2.50 Å.

The relaxation of S2910 on the coarser k-mesh, printed by the script:
step   energy/eV  volume/Å³  force/(eV/Å)  pressure/GPa  cycles
   1  -479.20151   1168.012        0.1258        -0.251      27
   2  -479.18989   1144.796        0.1393         0.313      23
   3  -479.21884   1158.797        0.0543         0.161      18
   4  -479.22093   1160.025        0.0163         0.087      15

VASP's OSZICAR for S2910, on the final 4×2×2 k-mesh:
       N       E                     dE             d eps       ncg     rms          rms(c)
DAV:   1     0.106127423571E+05    0.10613E+05   -0.20320E+05 21570   0.293E+03
DAV:   2     0.263718843650E+04   -0.79756E+04   -0.72791E+04 23715   0.113E+03
DAV:   3     0.147150752302E+03   -0.24900E+04   -0.23129E+04 29970   0.656E+02
DAV:   4    -0.468035214685E+03   -0.61519E+03   -0.56817E+03 29925   0.380E+02
DAV:   5    -0.599207477496E+03   -0.13117E+03   -0.12659E+03 30225   0.230E+02
DAV:   6    -0.632674725260E+03   -0.33467E+02   -0.32813E+02 30240   0.114E+02    0.699E+01
DAV:   7    -0.502913853035E+03    0.12976E+03   -0.55992E+02 28410   0.264E+02    0.709E+01
DAV:   8    -0.472755707367E+03    0.30158E+02   -0.83263E+01 28170   0.201E+02    0.326E+01
DAV:   9    -0.477093177644E+03   -0.43375E+01   -0.45625E+01 30075   0.682E+01    0.215E+01
DAV:  10    -0.478401594032E+03   -0.13084E+01   -0.98438E+00 29940   0.361E+01    0.195E+01
DAV:  11    -0.478877220429E+03   -0.47563E+00   -0.59281E+00 29490   0.425E+01    0.169E+01
DAV:  12    -0.479172960493E+03   -0.29574E+00   -0.72066E+00 29715   0.229E+01    0.112E+01
DAV:  13    -0.479167269629E+03    0.56909E-02   -0.22671E+00 27870   0.269E+01    0.554E+00
DAV:  14    -0.479201617241E+03   -0.34348E-01   -0.78529E-01 29910   0.154E+01    0.347E+00
DAV:  15    -0.479254947230E+03   -0.53330E-01   -0.25434E-01 29670   0.102E+01    0.184E+00
DAV:  16    -0.479262585821E+03   -0.76386E-02   -0.12435E-01 30120   0.423E+00    0.105E+00
DAV:  17    -0.479265124616E+03   -0.25388E-02   -0.54812E-02 30090   0.260E+00    0.600E-01
DAV:  18    -0.479266513235E+03   -0.13886E-02   -0.17892E-02 29955   0.192E+00    0.463E-01
DAV:  19    -0.479266808366E+03   -0.29513E-03   -0.49796E-03 29025   0.116E+00    0.255E-01
DAV:  20    -0.479266879661E+03   -0.71295E-04   -0.23101E-03 29580   0.575E-01    0.191E-01
DAV:  21    -0.479266785693E+03    0.93968E-04   -0.71562E-04 28155   0.323E-01    0.118E-01
DAV:  22    -0.479266755031E+03    0.30662E-04   -0.63433E-04 27585   0.228E-01    0.104E-01
DAV:  23    -0.479266717886E+03    0.37144E-04   -0.23420E-04 20895   0.138E-01    0.510E-02
DAV:  24    -0.479266715141E+03    0.27451E-05   -0.68691E-05 16560   0.176E-01
   1 F= -.47926672E+03 E0= -.47926672E+03  d E =-.275307E-12  mag=    32.0010

S3270, as DFT relaxed it:
Cm; a 14.869, b 11.013, c 7.216, α 90.0, β 103.9, γ 90.0
Mn 4b 0.006 0.327 0.006
Zn 2a 0.412 0.500 0.215
Zn 2a 0.832 0.500 0.183
Zn 2a 0.833 0.500 0.683
Cu 4b 0.326 0.655 0.679
Ni 4b 0.666 0.664 0.357
Cl 4b 0.174 0.314 0.594
Cl 4b 0.979 0.164 0.772
Cl 4b 0.998 0.173 0.280
Cl 4b 0.832 0.344 0.436
Cl 2a 0.667 0.500 0.582
Cl 2a 0.322 0.500 0.436
Cl 4b 0.830 0.345 0.930
Cl 4b 0.167 0.692 0.118
Cl 2a 0.311 0.500 0.924
Cl 2a 0.000 0.500 0.769
Cl 2a 0.995 0.500 0.245
Cl 2a 0.668 0.500 0.129
Mn has 6 Cl at 2.34–2.64 Å; Zn has 4 or 6 Cl at 2.27–2.50 Å; Cu has 4 Cl at 2.21–2.51 Å; Ni has 6 Cl at 2.34–2.45 Å.

The relaxation of S3270 on the coarser k-mesh, printed by the script:
step   energy/eV  volume/Å³  force/(eV/Å)  pressure/GPa  cycles
   1  -239.25013    577.956        0.1374        -0.214      24
   2  -239.24667    566.468        0.1336         0.264      21
   3  -239.26158    573.487        0.0373          0.11      17

VASP's OSZICAR for S3270, on the final 5×4×4 k-mesh:
       N       E                     dE             d eps       ncg     rms          rms(c)
DAV:   1     0.517963097137E+04    0.51796E+04   -0.10216E+05 24832   0.291E+03
DAV:   2     0.123336092197E+04   -0.39463E+04   -0.36183E+04 27816   0.111E+03
DAV:   3     0.396930597300E+02   -0.11937E+04   -0.11055E+04 34328   0.635E+02
DAV:   4    -0.246845984203E+03   -0.28654E+03   -0.26697E+03 34424   0.365E+02
DAV:   5    -0.303859186766E+03   -0.57013E+02   -0.55542E+02 34560   0.205E+02
DAV:   6    -0.317706375474E+03   -0.13847E+02   -0.13571E+02 34552   0.925E+01    0.526E+01
DAV:   7    -0.253690866472E+03    0.64016E+02   -0.31733E+02 32480   0.269E+02    0.552E+01
DAV:   8    -0.236450340658E+03    0.17241E+02   -0.46440E+01 32112   0.197E+02    0.208E+01
DAV:   9    -0.238405919558E+03   -0.19556E+01   -0.14282E+01 34320   0.678E+01    0.180E+01
DAV:  10    -0.238911452731E+03   -0.50553E+00   -0.45797E+00 34192   0.187E+01    0.114E+01
DAV:  11    -0.239020668605E+03   -0.10922E+00   -0.26037E+00 33784   0.305E+01    0.993E+00
DAV:  12    -0.239215313487E+03   -0.19464E+00   -0.35345E+00 34456   0.156E+01    0.688E+00
DAV:  13    -0.239255661523E+03   -0.40348E-01   -0.55970E-01 33440   0.106E+01    0.312E+00
DAV:  14    -0.239266450601E+03   -0.10789E-01   -0.16591E-01 34496   0.377E+00    0.181E+00
DAV:  15    -0.239279085124E+03   -0.12635E-01   -0.10645E-01 32880   0.424E+00    0.868E-01
DAV:  16    -0.239278817711E+03    0.26741E-03   -0.40547E-02 33776   0.171E+00    0.363E-01
DAV:  17    -0.239279747271E+03   -0.92956E-03   -0.92716E-03 33016   0.111E+00    0.536E-01
DAV:  18    -0.239279367431E+03    0.37984E-03   -0.43419E-03 33640   0.126E+00    0.166E-01
DAV:  19    -0.239279626037E+03   -0.25861E-03   -0.26618E-03 34136   0.500E-01    0.181E-01
DAV:  20    -0.239279603006E+03    0.23032E-04   -0.68846E-04 31536   0.402E-01    0.948E-02
DAV:  21    -0.239279593651E+03    0.93549E-05   -0.33641E-04 29672   0.248E-01    0.494E-02
DAV:  22    -0.239279569209E+03    0.24441E-04   -0.45877E-05 18864   0.242E-01    0.222E-02
DAV:  23    -0.239279565844E+03    0.33654E-05   -0.19741E-05 16680   0.101E-01
   1 F= -.23927957E+03 E0= -.23926045E+03  d E =-.382399E-01  mag=    15.5998

MnZn2Cl6, as DFT relaxed it:
P-1; a 6.404, b 6.407, c 12.078, α 79.9, β 85.1, γ 60.3
Mn 2i 0.651 0.652 0.000
Zn 2i 0.000 0.765 0.693
Zn 2i 0.336 0.104 0.693
Cl 2i 0.989 0.706 0.886
Cl 2i 0.332 0.049 0.885
Cl 2i 0.644 0.396 0.877
Cl 2i 0.328 0.460 0.625
Cl 2i 0.664 0.795 0.626
Cl 2i 0.001 0.120 0.632
Mn has 6 Cl at 2.41–2.60 Å; Zn has 4 Cl at 2.26–2.29 Å.

The relaxation of MnZn2Cl6 on the coarser k-mesh, printed by the script:
step   energy/eV  volume/Å³  force/(eV/Å)  pressure/GPa  cycles
   1  -161.48163    429.522        0.0758        -0.296      26
   2  -161.48447    420.988        0.0804         0.091      15
   3  -161.48872    423.953        0.0093         0.116      17

VASP's OSZICAR for MnZn2Cl6, on the final 4×4×2 k-mesh:
       N       E                     dE             d eps       ncg     rms          rms(c)
DAV:   1     0.294232606054E+04    0.29423E+04   -0.65632E+04 10776   0.278E+03
DAV:   2     0.773171329581E+03   -0.21692E+04   -0.20090E+04 10336   0.106E+03
DAV:   3    -0.498298155253E+00   -0.77367E+03   -0.71532E+03 13760   0.505E+02
DAV:   4    -0.181060713582E+03   -0.18056E+03   -0.17581E+03 16496   0.295E+02
DAV:   5    -0.203126773167E+03   -0.22066E+02   -0.21792E+02 16640   0.123E+02
DAV:   6    -0.205106922878E+03   -0.19801E+01   -0.19600E+01 16640   0.412E+01    0.196E+01
DAV:   7    -0.162379811979E+03    0.42727E+02   -0.25782E+01 11952   0.112E+02    0.847E+00
DAV:   8    -0.161707076835E+03    0.67274E+00   -0.85314E+00 16432   0.271E+01    0.684E+00
DAV:   9    -0.161420242128E+03    0.28683E+00   -0.26270E+00 14856   0.182E+01    0.405E+00
DAV:  10    -0.161461534217E+03   -0.41292E-01   -0.62897E-01 16104   0.875E+00    0.244E+00
DAV:  11    -0.161491175782E+03   -0.29642E-01   -0.18171E-01 14840   0.102E+01    0.848E-01
DAV:  12    -0.161490968010E+03    0.20777E-03   -0.61324E-02 14648   0.364E+00    0.569E-01
DAV:  13    -0.161489502681E+03    0.14653E-02   -0.21499E-02 16232   0.136E+00    0.241E-01
DAV:  14    -0.161489901299E+03   -0.39862E-03   -0.25007E-03 14896   0.746E-01    0.145E-01
DAV:  15    -0.161489616705E+03    0.28459E-03   -0.68478E-04 15856   0.356E-01    0.805E-02
DAV:  16    -0.161489358903E+03    0.25780E-03   -0.20282E-04 14104   0.339E-01    0.418E-02
DAV:  17    -0.161489345369E+03    0.13535E-04   -0.30976E-04 15192   0.126E-01    0.348E-02
DAV:  18    -0.161489345752E+03   -0.38311E-06   -0.17222E-05  8824   0.478E-02
   1 F= -.16148935E+03 E0= -.16148935E+03  d E =-.743109E-16  mag=    10.0000

Mn2CuCl6, as DFT relaxed it:
C2/c; a 11.792, b 10.831, c 6.299, α 90.0, β 101.7, γ 90.0
Mn 8f 0.250 0.575 0.500
Cu 4e 0.000 0.750 0.250
Cl 8f 0.130 0.417 0.636
Cl 8f 0.116 0.250 0.081
Cl 8f 0.369 0.583 0.865
Mn has 6 Cl at 2.44–2.58 Å; Cu has 6 Cl at 2.25–2.57 Å.

The relaxation of Mn2CuCl6 on the coarser k-mesh, printed by the script:
step   energy/eV  volume/Å³  force/(eV/Å)  pressure/GPa  cycles
   1  -176.24801    514.198        0.1695        -0.451      22
   2  -176.31228    503.976        0.1631        -0.393      16
   3   -176.4308    486.896         0.139        -0.286      17
   4   -176.5422    471.916        0.0992         -0.24      16
   5  -176.64801    458.923         0.083        -0.173      16
   6  -176.75675    446.663        0.1147        -0.105      15
   7  -176.86773    434.664        0.1963         -0.01      16
   8  -176.97112    422.809        0.2755          0.15      16
   9  -177.03989    414.045        0.3266         0.355      16
  10  -177.08574    405.741        0.3498         0.572      16
  11  -177.08546    405.741        0.3493         0.613      21
  12  -177.10472    397.664        0.3558         0.922      16
  13  -177.24179    396.861        0.3228          0.78      15
  14  -177.36553    394.542        0.2393         0.754      15
  15  -177.46137    393.487         0.167         0.656      17
  16  -177.53746    395.488        0.2069         0.497      15
  17  -177.59293    395.753         0.228         0.394      15
  18  -177.64653      397.8        0.2286         0.166      17
  19  -178.14758    397.663        0.3161        -0.143      17
  20  -178.15956    398.306        0.2569        -0.165      13
  21  -178.15474    406.437        0.1966        -1.136      14
  22  -178.22716    398.489        0.1319        -0.114      13
  23  -178.24369    396.811        0.0933         -0.16      16
  24  -178.25259    394.896        0.0423         0.059      14
  25  -178.25491    394.126          0.04         0.071      16
  26  -178.25559    393.562        0.0256         0.147      14
  27  -178.25603    393.796        0.0093          0.15      14

VASP's OSZICAR for Mn2CuCl6, on the final 6×4×4 k-mesh:
       N       E                     dE             d eps       ncg     rms          rms(c)
DAV:   1     0.288023622068E+04    0.28802E+04   -0.79572E+04 18890   0.182E+03
DAV:   2     0.320428311886E+03   -0.25598E+04   -0.24283E+04 23010   0.810E+02
DAV:   3    -0.175665791783E+03   -0.49609E+03   -0.45646E+03 29895   0.403E+02
DAV:   4    -0.233395133558E+03   -0.57729E+02   -0.55706E+02 31060   0.161E+02
DAV:   5    -0.237977464000E+03   -0.45823E+01   -0.44417E+01 30680   0.469E+01
DAV:   6    -0.238498440991E+03   -0.52098E+00   -0.51137E+00 31050   0.175E+01    0.341E+01
DAV:   7    -0.178654566481E+03    0.59844E+02   -0.59802E+01 26590   0.987E+01    0.144E+01
DAV:   8    -0.178116666530E+03    0.53790E+00   -0.10765E+01 29640   0.412E+01    0.123E+01
DAV:   9    -0.178337181658E+03   -0.22052E+00   -0.23228E+00 29740   0.216E+01    0.122E+01
DAV:  10    -0.178254069078E+03    0.83113E-01   -0.12070E+00 29720   0.857E+00    0.874E+00
DAV:  11    -0.178241095709E+03    0.12973E-01   -0.11433E+00 28000   0.103E+01    0.254E+00
DAV:  12    -0.178310331823E+03   -0.69236E-01   -0.14502E-01 30200   0.391E+00    0.235E+00
DAV:  13    -0.178278856270E+03    0.31476E-01   -0.71636E-02 28230   0.524E+00    0.115E+00
DAV:  14    -0.178267816011E+03    0.11040E-01   -0.50911E-02 30030   0.220E+00    0.559E-01
DAV:  15    -0.178268930464E+03   -0.11145E-02   -0.13122E-02 30070   0.101E+00    0.496E-01
DAV:  16    -0.178267502673E+03    0.14278E-02   -0.41382E-03 28830   0.168E+00    0.174E-01
DAV:  17    -0.178267461819E+03    0.40854E-04   -0.16997E-03 30400   0.387E-01    0.138E-01
DAV:  18    -0.178267512788E+03   -0.50968E-04   -0.34184E-04 27060   0.520E-01    0.704E-02
DAV:  19    -0.178267332271E+03    0.18052E-03   -0.21289E-04 28710   0.154E-01    0.454E-02
DAV:  20    -0.178267213277E+03    0.11899E-03   -0.66101E-05 22780   0.112E-01    0.192E-02
DAV:  21    -0.178267194855E+03    0.18423E-04   -0.32008E-06 11540   0.534E-02    0.897E-03
DAV:  22    -0.178267214484E+03   -0.19629E-04   -0.49143E-06 11880   0.260E-02    0.640E-03
DAV:  23    -0.178267229380E+03   -0.14897E-04   -0.23437E-06 10970   0.312E-02    0.466E-03
DAV:  24    -0.178267244401E+03   -0.15020E-04   -0.14157E-06 10880   0.259E-02    0.166E-03
DAV:  25    -0.178267245140E+03   -0.73892E-06   -0.14851E-06 10880   0.188E-02
   1 F= -.17826725E+03 E0= -.17825989E+03  d E =-.147118E-01  mag=    18.0002

MnCuCl4, as DFT relaxed it:
P-1; a 3.698, b 6.640, c 22.063, α 84.1, β 85.4, γ 75.0
Mn 2i 0.653 0.409 0.809
Mn 2i 0.217 0.134 0.936
Cu 2i 0.276 0.119 0.438
Cu 2i 0.139 0.655 0.685
Cl 2i 0.469 0.757 0.754
Cl 2i 0.846 0.555 0.610
Cl 2i 0.014 0.983 0.634
Cl 2i 0.243 0.319 0.735
Cl 2i 0.424 0.790 0.487
Cl 2i 0.791 0.046 0.863
Cl 2i 0.932 0.506 0.119
Cl 2i 0.361 0.775 0.992
Mn has 6 Cl at 2.45–2.60 Å; Cu has 4 Cl at 2.24–2.33 Å.

The relaxation of MnCuCl4 on the coarser k-mesh, printed by the script:
step   energy/eV  volume/Å³  force/(eV/Å)  pressure/GPa  cycles
   1  -226.83203    525.861        0.2007        -0.225      44
   2  -226.83331    515.396        0.1967         0.167      18
   3  -226.86353    518.467        0.0708         0.195      18
   4  -226.86934    519.781        0.0194         0.132      17

VASP's OSZICAR for MnCuCl4, on the final 9×5×2 k-mesh:
       N       E                     dE             d eps       ncg     rms          rms(c)
DAV:   1     0.312700895098E+04    0.31270E+04   -0.10631E+05 34095   0.177E+03
DAV:   2     0.226415460623E+03   -0.29006E+04   -0.27191E+04 43485   0.731E+02
DAV:   3    -0.266353735495E+03   -0.49277E+03   -0.47155E+03 51210   0.318E+02
DAV:   4    -0.302353099716E+03   -0.35999E+02   -0.35409E+02 53385   0.892E+01
DAV:   5    -0.303863659346E+03   -0.15106E+01   -0.14959E+01 50850   0.215E+01
DAV:   6    -0.303976718790E+03   -0.11306E+00   -0.11251E+00 53520   0.551E+00    0.434E+01
DAV:   7    -0.227517853403E+03    0.76459E+02   -0.78987E+01 44325   0.973E+01    0.243E+01
DAV:   8    -0.230053202839E+03   -0.25353E+01   -0.82239E+01 47385   0.337E+01    0.314E+01
DAV:   9    -0.227101939740E+03    0.29513E+01   -0.52262E+00 49530   0.169E+01    0.231E+01
DAV:  10    -0.227685575887E+03   -0.58364E+00   -0.20306E+01 41670   0.202E+01    0.185E+01
DAV:  11    -0.226699283157E+03    0.98629E+00   -0.24465E+00 51210   0.140E+01    0.106E+01
DAV:  12    -0.227403259934E+03   -0.70398E+00   -0.17396E+01 48180   0.199E+01    0.159E+01
DAV:  13    -0.226873968868E+03    0.52929E+00   -0.13085E+00 50595   0.790E+00    0.944E+00
DAV:  14    -0.226690166670E+03    0.18380E+00   -0.20357E+00 46050   0.719E+00    0.550E+00
DAV:  15    -0.226787608093E+03   -0.97441E-01   -0.23671E-01 47670   0.262E+00    0.519E+00
DAV:  16    -0.226889418903E+03   -0.10181E+00   -0.82384E-02 50115   0.297E+00    0.538E+00
DAV:  17    -0.226878794186E+03    0.10625E-01   -0.21213E-02 43620   0.769E-01    0.536E+00
DAV:  18    -0.226867939754E+03    0.10854E-01   -0.77149E-03 52560   0.517E-01    0.497E+00
DAV:  19    -0.226876774285E+03   -0.88345E-02   -0.28436E-01 43545   0.335E+00    0.356E+00
DAV:  20    -0.227000678025E+03   -0.12390E+00   -0.14913E-01 47715   0.333E+00    0.571E+00
DAV:  21    -0.226929937253E+03    0.70741E-01   -0.76174E-02 47580   0.224E+00    0.340E+00
DAV:  22    -0.226923402666E+03    0.65346E-02   -0.12404E-01 48615   0.221E+00    0.219E+00
DAV:  23    -0.226927827522E+03   -0.44249E-02   -0.36564E-02 45105   0.173E+00    0.208E+00
DAV:  24    -0.226911570271E+03    0.16257E-01   -0.21650E-02 51465   0.975E-01    0.139E+00
DAV:  25    -0.226906139097E+03    0.54312E-02   -0.14437E-02 47520   0.134E+00    0.207E+00
DAV:  26    -0.226903924203E+03    0.22149E-02   -0.12533E-02 47520   0.864E-01    0.189E+00
DAV:  27    -0.226899295003E+03    0.46292E-02   -0.36811E-03 50145   0.360E-01    0.153E+00
DAV:  28    -0.226894901942E+03    0.43931E-02   -0.60177E-03 46515   0.516E-01    0.913E-01
DAV:  29    -0.226894253136E+03    0.64881E-03   -0.70540E-03 48945   0.403E-01    0.674E-01
DAV:  30    -0.226893830947E+03    0.42219E-03   -0.17459E-03 42990   0.325E-01    0.528E-01
DAV:  31    -0.226892840814E+03    0.99013E-03   -0.28990E-03 46605   0.405E-01    0.351E-01
DAV:  32    -0.226892394988E+03    0.44583E-03   -0.25347E-03 50580   0.381E-01    0.359E-01
DAV:  33    -0.226892003665E+03    0.39132E-03   -0.43247E-03 46935   0.368E-01    0.216E-01
DAV:  34    -0.226892042210E+03   -0.38545E-04   -0.45560E-04 45405   0.148E-01    0.191E-01
DAV:  35    -0.226891948175E+03    0.94035E-04   -0.14843E-04 45225   0.860E-02    0.849E-02
DAV:  36    -0.226891981366E+03   -0.33191E-04   -0.45404E-05 33135   0.371E-02    0.999E-02
DAV:  37    -0.226891964667E+03    0.16698E-04   -0.74433E-05 35355   0.813E-02    0.843E-02
DAV:  38    -0.226891938263E+03    0.26404E-04   -0.95769E-05 34680   0.791E-02    0.775E-02
DAV:  39    -0.226891904751E+03    0.33512E-04   -0.51049E-05 31650   0.638E-02    0.363E-02
DAV:  40    -0.226891911908E+03   -0.71563E-05   -0.20991E-05 27120   0.418E-02
   1 F= -.22689191E+03 E0= -.22686652E+03  d E =-.507885E-01  mag=    21.8508

Mn5Cu3Cl16, as DFT relaxed it:
Cm; a 12.613, b 7.009, c 11.606, α 90.0, β 92.6, γ 90.0
Mn 4b 0.418 0.751 0.785
Mn 2a 0.324 0.000 0.523
Mn 2a 0.331 0.500 0.286
Mn 2a 0.170 0.500 0.025
Cu 2a 0.171 0.000 0.784
Cu 4b 0.081 0.256 0.285
Cl 4b 0.405 0.749 0.409
Cl 2a 0.492 0.000 0.657
Cl 2a 0.328 0.000 0.901
Cl 2a 0.014 0.000 0.675
Cl 2a 0.006 0.000 0.177
Cl 4b 0.254 0.756 0.654
Cl 2a 0.344 0.500 0.908
Cl 2a 0.151 0.000 0.400
Cl 4b 0.253 0.262 0.153
Cl 2a 0.156 0.500 0.397
Cl 4b 0.090 0.252 0.909
Cl 2a 0.010 0.500 0.163
Mn has 6 Cl at 2.40–2.63 Å; Cu has 6 Cl at 2.31–2.71 Å.

The relaxation of Mn5Cu3Cl16 on the coarser k-mesh, printed by the script:
step   energy/eV  volume/Å³  force/(eV/Å)  pressure/GPa  cycles
   1  -234.38056    550.408        0.1863        -1.114      30
   2  -234.58496    539.448        0.1873        -0.687      22
   3  -234.70523     526.19        0.2211        -0.248      18
   4  -234.81138     515.19        0.2336         0.217      18
   5  -234.89506    507.999        0.1541         0.527      17
   6  -234.89123    505.231        0.2333         0.596      17
   7  -234.90905    510.937        0.1412         0.202      14
   8  -234.91685    509.863         0.093         0.284      17
   9  -234.91824    511.473        0.0652         0.208      18
  10  -234.92064    512.495        0.0382         0.098      18

VASP's OSZICAR for Mn5Cu3Cl16, on the final 6×5×3 k-mesh:
       N       E                     dE             d eps       ncg     rms          rms(c)
DAV:   1     0.361261104540E+04    0.36126E+04   -0.10791E+05 33315   0.186E+03
DAV:   2     0.348538042560E+03   -0.32641E+04   -0.31013E+04 41520   0.802E+02
DAV:   3    -0.249862308521E+03   -0.59840E+03   -0.55645E+03 51300   0.372E+02
DAV:   4    -0.310619671888E+03   -0.60757E+02   -0.58683E+02 53760   0.129E+02
DAV:   5    -0.314612953814E+03   -0.39933E+01   -0.38700E+01 52260   0.345E+01
DAV:   6    -0.315001949246E+03   -0.38900E+00   -0.38294E+00 54705   0.117E+01    0.398E+01
DAV:   7    -0.235631096522E+03    0.79371E+02   -0.79624E+01 47010   0.998E+01    0.181E+01
DAV:   8    -0.236294604414E+03   -0.66351E+00   -0.28289E+01 52095   0.327E+01    0.262E+01
DAV:   9    -0.235312877989E+03    0.98173E+00   -0.27241E+01 50655   0.155E+01    0.163E+01
DAV:  10    -0.235160361275E+03    0.15252E+00   -0.10180E+00 51240   0.130E+01    0.139E+01
DAV:  11    -0.234801730908E+03    0.35863E+00   -0.20245E+00 50610   0.158E+01    0.749E+00
DAV:  12    -0.234953742884E+03   -0.15201E+00   -0.33350E+00 50055   0.121E+01    0.115E+01
DAV:  13    -0.234968340312E+03   -0.14597E-01   -0.35895E-01 50625   0.563E+00    0.104E+01
DAV:  14    -0.234862473894E+03    0.10587E+00   -0.16104E+00 51525   0.433E+00    0.520E+00
DAV:  15    -0.234963098185E+03   -0.10062E+00   -0.22868E-01 47925   0.162E+00    0.672E+00
DAV:  16    -0.234893894033E+03    0.69204E-01   -0.55852E-02 48990   0.286E+00    0.607E+00
DAV:  17    -0.234908887557E+03   -0.14994E-01   -0.13712E-02 47985   0.561E-01    0.592E+00
DAV:  18    -0.235053207262E+03   -0.14432E+00   -0.25871E-01 48045   0.353E+00    0.620E+00
DAV:  19    -0.234940010536E+03    0.11320E+00   -0.24757E-01 45810   0.704E+00    0.320E+00
DAV:  20    -0.234951982968E+03   -0.11972E-01   -0.14547E-01 48795   0.189E+00    0.259E+00
DAV:  21    -0.234933533828E+03    0.18449E-01   -0.29925E-02 53775   0.166E+00    0.176E+00
DAV:  22    -0.234929467825E+03    0.40660E-02   -0.58938E-02 52230   0.153E+00    0.124E+00
DAV:  23    -0.234935007206E+03   -0.55394E-02   -0.36380E-02 48075   0.157E+00    0.972E-01
DAV:  24    -0.234935374947E+03   -0.36774E-03   -0.73504E-03 49215   0.328E-01    0.749E-01
DAV:  25    -0.234941616285E+03   -0.62413E-02   -0.10361E-02 47205   0.695E-01    0.677E-01
DAV:  26    -0.234946306926E+03   -0.46906E-02   -0.83126E-03 47985   0.112E+00    0.604E-01
DAV:  27    -0.234947361460E+03   -0.10545E-02   -0.68507E-03 53430   0.879E-01    0.377E-01
DAV:  28    -0.234947018562E+03    0.34290E-03   -0.29730E-03 53715   0.615E-01    0.163E-01
DAV:  29    -0.234948095712E+03   -0.10771E-02   -0.72844E-03 53055   0.308E-01    0.616E-01
DAV:  30    -0.234947562085E+03    0.53363E-03   -0.97982E-04 45510   0.437E-01    0.363E-01
DAV:  31    -0.234947358298E+03    0.20379E-03   -0.61446E-04 46950   0.865E-02    0.234E-01
DAV:  32    -0.234947044070E+03    0.31423E-03   -0.12049E-03 42825   0.161E-01    0.994E-02
DAV:  33    -0.234947105547E+03   -0.61477E-04   -0.13516E-04 41670   0.150E-01    0.599E-02
DAV:  34    -0.234947143405E+03   -0.37857E-04   -0.57824E-05 36345   0.794E-02    0.411E-02
DAV:  35    -0.234947155128E+03   -0.11723E-04   -0.24035E-05 28275   0.709E-02    0.329E-02
DAV:  36    -0.234947161091E+03   -0.59634E-05   -0.19161E-05 26190   0.320E-02
   1 F= -.23494716E+03 E0= -.23492341E+03  d E =-.475069E-01  mag=    25.0778

MnCuCl5, as DFT relaxed it:
C2/c; a 6.536, b 11.592, c 8.849, α 90.0, β 110.4, γ 90.0
Mn 4d 0.750 0.250 0.000
Cu 4e 0.000 0.230 0.750
Cl 8f 0.835 0.101 0.863
Cl 8f 0.966 0.358 0.553
Cl 4e 0.500 0.331 0.750
Mn has 6 Cl at 2.29–2.43 Å; Cu has 4 Cl at 2.24–2.27 Å.

The relaxation of MnCuCl5 on the coarser k-mesh, printed by the script:
step   energy/eV  volume/Å³  force/(eV/Å)  pressure/GPa  cycles
   1  -125.45372    356.538        0.2219        -0.448      25
   2  -125.49682    349.437        0.2204        -0.321      14
   3  -125.55241    340.516        0.2024          -0.3      17
   4  -125.60323     331.19        0.1808        -0.193      16
   5  -125.64944    320.687        0.1243        -0.023      17
   6  -125.66766    312.353        0.0643          0.16      14
   7  -125.67287    313.351        0.0755         0.177      15
   8  -125.68381    315.763        0.0769          0.06      15
   9  -125.61786    320.118        0.3308        -0.296      13
  10  -125.69368    314.826        0.0521         0.064      13
  11  -125.69629    313.291        0.0905           0.1      13
  12  -125.69989    314.127        0.0165         0.108      14

VASP's OSZICAR for MnCuCl5, on the final 6×6×4 k-mesh:
       N       E                     dE             d eps       ncg     rms          rms(c)
DAV:   1     0.160326168021E+04    0.16033E+04   -0.60925E+04 20184   0.180E+03
DAV:   2     0.872970401144E+02   -0.15160E+04   -0.14194E+04 25104   0.729E+02
DAV:   3    -0.158622788665E+03   -0.24592E+03   -0.23669E+03 27984   0.295E+02
DAV:   4    -0.174539618502E+03   -0.15917E+02   -0.15684E+02 29104   0.797E+01
DAV:   5    -0.175150174808E+03   -0.61056E+00   -0.60579E+00 26672   0.161E+01
DAV:   6    -0.175199146945E+03   -0.48972E-01   -0.48758E-01 28272   0.456E+00    0.403E+01
DAV:   7    -0.126188338832E+03    0.49011E+02   -0.58105E+01 26904   0.123E+02    0.215E+01
DAV:   8    -0.126884502800E+03   -0.69616E+00   -0.38701E+01 28536   0.658E+01    0.257E+01
DAV:   9    -0.125527146902E+03    0.13574E+01   -0.20671E+00 28576   0.315E+01    0.171E+01
DAV:  10    -0.125693293711E+03   -0.16615E+00   -0.21304E+00 23928   0.303E+01    0.866E+00
DAV:  11    -0.125902974934E+03   -0.20968E+00   -0.10748E+00 27848   0.110E+01    0.650E+00
DAV:  12    -0.125662244571E+03    0.24073E+00   -0.90154E-01 28392   0.156E+01    0.302E+00
DAV:  13    -0.125697992150E+03   -0.35748E-01   -0.38304E-01 27856   0.938E+00    0.178E+00
DAV:  14    -0.125709291883E+03   -0.11300E-01   -0.32023E-02 28528   0.325E+00    0.108E+00
DAV:  15    -0.125707386797E+03    0.19051E-02   -0.21109E-02 28384   0.257E+00    0.595E-01
DAV:  16    -0.125707302139E+03    0.84658E-04   -0.11417E-02 28904   0.207E+00    0.237E-01
DAV:  17    -0.125707543033E+03   -0.24089E-03   -0.13404E-03 27800   0.419E-01    0.172E-01
DAV:  18    -0.125707765483E+03   -0.22245E-03   -0.72777E-04 27512   0.526E-01    0.101E-01
DAV:  19    -0.125707829945E+03   -0.64462E-04   -0.17239E-04 29064   0.201E-01    0.627E-02
DAV:  20    -0.125707834833E+03   -0.48886E-05   -0.71307E-05 24504   0.212E-01    0.228E-02
DAV:  21    -0.125707838170E+03   -0.33365E-05   -0.28618E-05 13248   0.592E-02
   1 F= -.12570784E+03 E0= -.12569996E+03  d E =-.157575E-01  mag=     9.9748

MnCl3, as DFT relaxed it:
R-3; a 6.081, b 6.081, c 17.089, α 90.0, β 90.0, γ 120.0
Mn 6c 0.333 0.667 0.001
Cl 18f 0.359 0.358 0.079
Mn has 6 Cl at 2.38 Å.

The relaxation of MnCl3 on the coarser k-mesh, printed by the script:
step  energy/eV  volume/Å³  force/(eV/Å)  pressure/GPa  cycles
   1  -77.30942    201.359        0.0531        -0.394      22
   2   -77.3281    197.353        0.0669        -0.139      14
   3  -77.36487     191.12        0.0828         0.151      14
   4  -77.39565    185.648        0.0899         0.402      14
   5  -77.41418    180.977        0.0696         0.586      13
   6  -77.41814    181.261        0.0284         0.343      12
   7  -77.41838    182.414        0.0028         0.097      11

VASP's OSZICAR for MnCl3, on the final 7×7×6 k-mesh:
       N       E                     dE             d eps       ncg     rms          rms(c)
DAV:   1     0.687176379318E+03    0.68718E+03   -0.41609E+04 47212   0.179E+03
DAV:   2    -0.363650051693E+02   -0.72354E+03   -0.68114E+03 46702   0.725E+02
DAV:   3    -0.105976053361E+03   -0.69611E+02   -0.67818E+02 50104   0.274E+02
DAV:   4    -0.108177272260E+03   -0.22012E+01   -0.21417E+01 46086   0.387E+01
DAV:   5    -0.108265578349E+03   -0.88306E-01   -0.87214E-01 47912   0.919E+00
DAV:   6    -0.108269683622E+03   -0.41053E-02   -0.40870E-02 45096   0.155E+00    0.274E+01
DAV:   7    -0.781385144747E+02    0.30131E+02   -0.30220E+01 43408   0.119E+02    0.828E+00
DAV:   8    -0.773830213570E+02    0.75549E+00   -0.57105E+00 47912   0.611E+01    0.577E+00
DAV:   9    -0.774822120619E+02   -0.99191E-01   -0.73790E-01 43408   0.277E+01    0.378E+00
DAV:  10    -0.773916363062E+02    0.90576E-01   -0.42854E-01 43112   0.683E+00    0.151E+00
DAV:  11    -0.774375479490E+02   -0.45912E-01   -0.98502E-02 48392   0.515E+00    0.885E-01
DAV:  12    -0.774369966451E+02    0.55130E-03   -0.11199E-02 41800   0.331E+00    0.558E-01
DAV:  13    -0.774358170087E+02    0.11796E-02   -0.87498E-03 47840   0.147E+00    0.228E-01
DAV:  14    -0.774361864326E+02   -0.36942E-03   -0.14174E-03 42696   0.369E-01    0.113E-01
DAV:  15    -0.774363061896E+02   -0.11976E-03   -0.14812E-04 46736   0.235E-01    0.597E-02
DAV:  16    -0.774363956177E+02   -0.89428E-04   -0.14895E-04 44552   0.319E-01    0.222E-02
DAV:  17    -0.774364188245E+02   -0.23207E-04   -0.79014E-06 25608   0.859E-02    0.105E-02
DAV:  18    -0.774364112629E+02    0.75616E-05   -0.16734E-05 29712   0.377E-02    0.721E-03
DAV:  19    -0.774364069721E+02    0.42907E-05   -0.89258E-07 19176   0.242E-02    0.585E-03
DAV:  20    -0.774364055830E+02    0.13891E-05   -0.70703E-07 19576   0.215E-02
   1 F= -.77436406E+02 E0= -.77417949E+02  d E =-.369124E-01  mag=     8.0000

MnZnCuNiCl8, as DFT relaxed it:
P1; a 3.571, b 5.766, c 24.442, α 88.6, β 88.0, γ 89.3
Mn 0.481 0.989 0.003
Mn 0.013 0.001 0.872
Zn 0.949 0.978 0.131
Zn 0.543 0.014 0.744
Cu 0.550 0.020 0.499
Cu 0.945 0.976 0.376
Ni 0.423 0.965 0.254
Ni 0.073 0.030 0.621
Cl 0.932 0.741 0.215
Cl 0.438 0.207 0.174
Cl 0.966 0.227 0.048
Cl 0.462 0.744 0.090
Cl 0.950 0.767 0.457
Cl 0.544 0.229 0.418
Cl 0.915 0.192 0.294
Cl 0.373 0.736 0.335
Cl 0.056 0.786 0.701
Cl 0.563 0.253 0.660
Cl 0.122 0.260 0.540
Cl 0.580 0.803 0.581
Cl 0.996 0.750 0.959
Cl 0.499 0.240 0.916
Cl 0.031 0.247 0.785
Cl 0.528 0.764 0.827
Mn has 6 Cl at 2.51–2.55 Å; Zn has 6 Cl at 2.43–2.47 Å; Cu has 5 Cl at 2.27–2.71 Å; Ni has 6 Cl at 2.35–2.45 Å.

The relaxation of MnZnCuNiCl8 on the coarser k-mesh, printed by the script:
step   energy/eV  volume/Å³  force/(eV/Å)  pressure/GPa  cycles
   1  -216.27596    504.261        0.1342        -0.008      46
   2  -216.25941    514.393        0.1379        -0.437      16
   3  -216.28238    503.183        0.0433         0.095      15
   4  -216.28322    502.729        0.0071         0.099      16

VASP's OSZICAR for MnZnCuNiCl8, on the final 7×4×1 k-mesh:
       N       E                     dE             d eps       ncg     rms          rms(c)
DAV:   1     0.340151858626E+04    0.34015E+04   -0.10970E+05 14520   0.275E+03
DAV:   2     0.414708075155E+03   -0.29868E+04   -0.27841E+04 15810   0.983E+02
DAV:   3    -0.219100092630E+03   -0.63381E+03   -0.59387E+03 17970   0.432E+02
DAV:   4    -0.287122077575E+03   -0.68022E+02   -0.66605E+02 17925   0.135E+02
DAV:   5    -0.293191191045E+03   -0.60691E+01   -0.59237E+01 17490   0.357E+01
DAV:   6    -0.294018137257E+03   -0.82695E+00   -0.81252E+00 17625   0.151E+01    0.540E+01
DAV:   7    -0.235409323505E+03    0.58609E+02   -0.28092E+02 15795   0.253E+02    0.570E+01
DAV:   8    -0.215923811892E+03    0.19486E+02   -0.68434E+01 17010   0.176E+02    0.425E+01
DAV:   9    -0.215666104281E+03    0.25771E+00   -0.62152E+01 16890   0.108E+02    0.283E+01
DAV:  10    -0.215912517108E+03   -0.24641E+00   -0.41380E+00 17145   0.322E+01    0.286E+01
DAV:  11    -0.214596005691E+03    0.13165E+01   -0.13266E+01 15900   0.887E+01    0.186E+01
DAV:  12    -0.216692720259E+03   -0.20967E+01   -0.26865E+00 16695   0.326E+01    0.349E+01
DAV:  13    -0.214484550763E+03    0.22082E+01   -0.22604E+01 12795   0.171E+02    0.125E+01
DAV:  14    -0.215143915352E+03   -0.65936E+00   -0.36040E+00 17715   0.224E+01    0.798E+00
DAV:  15    -0.215365918708E+03   -0.22200E+00   -0.71518E-01 17565   0.180E+01    0.621E+00
DAV:  16    -0.215969307027E+03   -0.60339E+00   -0.92756E-01 16665   0.379E+01    0.446E+00
DAV:  17    -0.216122885670E+03   -0.15358E+00   -0.24533E-01 17790   0.106E+01    0.412E+00
DAV:  18    -0.216206297965E+03   -0.83412E-01   -0.75693E-02 17985   0.738E+00    0.323E+00
DAV:  19    -0.216255712243E+03   -0.49414E-01   -0.67988E-02 17115   0.112E+01    0.206E+00
DAV:  20    -0.216271486457E+03   -0.15774E-01   -0.26785E-02 17790   0.278E+00    0.173E+00
DAV:  21    -0.216282124699E+03   -0.10638E-01   -0.17752E-02 17520   0.547E+00    0.127E+00
DAV:  22    -0.216319078600E+03   -0.36954E-01   -0.29931E-02 17670   0.471E+00    0.800E-01
DAV:  23    -0.216325318807E+03   -0.62402E-02   -0.10524E-02 17595   0.155E+00    0.725E-01
DAV:  24    -0.216323174229E+03    0.21446E-02   -0.21071E-03 17040   0.116E+00    0.641E-01
DAV:  25    -0.216320055264E+03    0.31190E-02   -0.16916E-03 17505   0.191E+00    0.537E-01
DAV:  26    -0.216317480330E+03    0.25749E-02   -0.23732E-03 17910   0.156E+00    0.459E-01
DAV:  27    -0.216316439816E+03    0.10405E-02   -0.13378E-03 16395   0.555E-01    0.424E-01
DAV:  28    -0.216316028929E+03    0.41089E-03   -0.22309E-04 15045   0.220E-01    0.414E-01
DAV:  29    -0.216315827864E+03    0.20107E-03   -0.67893E-05 10170   0.106E-01    0.408E-01
DAV:  30    -0.216315615563E+03    0.21230E-03   -0.64537E-06  7500   0.980E-02    0.404E-01
DAV:  31    -0.216309532480E+03    0.60831E-02   -0.86632E-04 17385   0.312E+00    0.280E-01
DAV:  32    -0.216306759482E+03    0.27730E-02   -0.16848E-03 17925   0.183E+00    0.224E-01
DAV:  33    -0.216306301878E+03    0.45760E-03   -0.19625E-03 16335   0.404E-01    0.191E-01
DAV:  34    -0.216306074121E+03    0.22776E-03   -0.36962E-04 16650   0.204E-01    0.177E-01
DAV:  35    -0.216305963491E+03    0.11063E-03   -0.39788E-05 10875   0.839E-02    0.173E-01
DAV:  36    -0.216303541347E+03    0.24221E-02   -0.40714E-04 16380   0.224E+00    0.102E-01
DAV:  37    -0.216302829864E+03    0.71148E-03   -0.10767E-03 17415   0.108E+00    0.800E-02
DAV:  38    -0.216302557455E+03    0.27241E-03   -0.93102E-04 16710   0.764E-01    0.727E-02
DAV:  39    -0.216302570460E+03   -0.13005E-04   -0.96472E-04 16785   0.282E-01    0.640E-02
DAV:  40    -0.216302557515E+03    0.12946E-04   -0.83389E-05 12780   0.183E-01    0.590E-02
DAV:  41    -0.216302536356E+03    0.21159E-04   -0.30787E-05  9000   0.146E-01    0.509E-02
DAV:  42    -0.216302527618E+03    0.87376E-05   -0.49225E-06  7680   0.273E-01    0.330E-02
DAV:  43    -0.216302555325E+03   -0.27707E-04   -0.14459E-04 13620   0.166E-01    0.204E-02
DAV:  44    -0.216302559413E+03   -0.40878E-05   -0.49791E-05 10830   0.563E-02
   1 F= -.21630256E+03 E0= -.21630256E+03  d E =-.769302E-20  mag=    16.0019

MnZn2CuNiCl10, as DFT relaxed it:
P1; a 3.569, b 6.728, c 27.129, α 87.5, β 88.1, γ 75.1
Mn 0.384 0.210 0.105
Mn 0.017 0.993 0.000
Zn 0.757 0.417 0.207
Zn 0.645 0.785 0.898
Zn 0.267 0.584 0.798
Zn 0.881 0.375 0.699
Cu 0.940 0.017 0.498
Cu 0.449 0.190 0.599
Ni 0.512 0.825 0.401
Ni 0.133 0.619 0.305
Cl 0.061 0.710 0.456
Cl 0.211 0.540 0.150
Cl 0.674 0.507 0.360
Cl 0.841 0.330 0.045
Cl 0.299 0.301 0.264
Cl 0.314 0.139 0.441
Cl 0.927 0.090 0.165
Cl 0.968 0.934 0.346
Cl 0.560 0.873 0.060
Cl 0.590 0.737 0.250
Cl 0.190 0.662 0.954
Cl 0.322 0.498 0.640
Cl 0.813 0.463 0.854
Cl 0.790 0.320 0.539
Cl 0.438 0.260 0.756
Cl 0.475 0.112 0.940
Cl 0.083 0.062 0.656
Cl 0.100 0.906 0.841
Cl 0.601 0.888 0.558
Cl 0.723 0.702 0.740
Mn has 6 Cl at 2.52–2.54 Å; Zn has 6 Cl at 2.39–2.53 Å; Cu has 5 Cl at 2.27–2.72 Å; Ni has 6 Cl at 2.35–2.45 Å.

The relaxation of MnZn2CuNiCl10 on the coarser k-mesh, printed by the script:
step   energy/eV  volume/Å³  force/(eV/Å)  pressure/GPa  cycles
   1  -264.55402    629.527        0.1204        -0.014      32
   2  -264.53534    642.175        0.1387        -0.371      18
   3  -264.56031    627.441        0.0625         0.144      18
   4  -264.56214    628.884        0.0113          0.09      13

VASP's OSZICAR for MnZn2CuNiCl10, on the final 7×4×1 k-mesh:
       N       E                     dE             d eps       ncg     rms          rms(c)
DAV:   1     0.462374859219E+04    0.46237E+04   -0.12101E+05 16320   0.291E+03
DAV:   2     0.941127211857E+03   -0.36826E+04   -0.33824E+04 17565   0.103E+03
DAV:   3    -0.123810571235E+03   -0.10649E+04   -0.98492E+03 20910   0.530E+02
DAV:   4    -0.326004448795E+03   -0.20219E+03   -0.19719E+03 21525   0.237E+02
DAV:   5    -0.349549145955E+03   -0.23545E+02   -0.23164E+02 21600   0.807E+01
DAV:   6    -0.352792315359E+03   -0.32432E+01   -0.31947E+01 21570   0.281E+01    0.536E+01
DAV:   7    -0.286993734088E+03    0.65799E+02   -0.43723E+02 18600   0.239E+02    0.560E+01
DAV:   8    -0.265827213517E+03    0.21167E+02   -0.82073E+01 19545   0.158E+02    0.455E+01
DAV:   9    -0.262097443544E+03    0.37298E+01   -0.34395E+01 21180   0.708E+01    0.198E+01
DAV:  10    -0.263534951897E+03   -0.14375E+01   -0.30031E+00 20475   0.202E+01    0.163E+01
DAV:  11    -0.264379849125E+03   -0.84490E+00   -0.10637E+00 21075   0.210E+01    0.125E+01
DAV:  12    -0.264307205748E+03    0.72643E-01   -0.29004E+00 19770   0.363E+01    0.747E+00
DAV:  13    -0.264476515849E+03   -0.16931E+00   -0.15827E+00 21045   0.138E+01    0.473E+00
DAV:  14    -0.264648913850E+03   -0.17240E+00   -0.30884E-01 19830   0.160E+01    0.264E+00
DAV:  15    -0.264645031602E+03    0.38822E-02   -0.16053E-01 21285   0.924E+00    0.165E+00
DAV:  16    -0.264616933342E+03    0.28098E-01   -0.68294E-02 20415   0.997E+00    0.887E-01
DAV:  17    -0.264613030455E+03    0.39029E-02   -0.51250E-02 21450   0.437E+00    0.687E-01
DAV:  18    -0.264606942773E+03    0.60877E-02   -0.97483E-03 20985   0.283E+00    0.440E-01
DAV:  19    -0.264596713485E+03    0.10229E-01   -0.82407E-03 20940   0.610E+00    0.367E-01
DAV:  20    -0.264590887915E+03    0.58256E-02   -0.10338E-02 21090   0.438E+00    0.299E-01
DAV:  21    -0.264589706689E+03    0.11812E-02   -0.16019E-02 20790   0.155E+00    0.175E-01
DAV:  22    -0.264589700464E+03    0.62247E-05   -0.63399E-03 20835   0.623E-01    0.179E-01
DAV:  23    -0.264589537526E+03    0.16294E-03   -0.82434E-04 20340   0.242E-01    0.162E-01
DAV:  24    -0.264589069070E+03    0.46846E-03   -0.92085E-05 15690   0.366E-01    0.129E-01
DAV:  25    -0.264588007763E+03    0.10613E-02   -0.13886E-03 20040   0.208E+00    0.109E-01
DAV:  26    -0.264588100427E+03   -0.92665E-04   -0.12963E-03 19095   0.162E-01    0.962E-02
DAV:  27    -0.264588092793E+03    0.76346E-05   -0.87524E-05 15630   0.182E-01
   1 F= -.26458809E+03 E0= -.26458809E+03  d E =-.311964E-52  mag=    15.9936
